# Phonons of Cs2ZnH4 in DFT: CsRbZn3AuH9

Calculated with VASP (r²SCAN+rVV10) and phonopy.

## The displacements

| Run | Atom | Displacement (Å) | Energy above the undisplaced cell (meV) | Restoring force over displacement (eV/Å²) | Electronic steps |
| --- | --- | --- | --- | --- | --- |
| 1 | H 1 | 0.0161 0.0119 0.0000 | 0.96 | 5.328 | 11 |
| 2 | H 1 | −0.0161 0.0119 0.0000 | 0.19 | 1.654 | 11 |
| 3 | H 1 | 0.0000 0.0000 0.0200 | 0.64 | 2.651 | 11 |
| 4 | H 17 | 0.0161 0.0119 0.0000 | 1.38 | 5.631 | 11 |
| 5 | H 17 | 0.0000 0.0000 0.0200 | 0.52 | 1.302 | 11 |
| 6 | H 25 | 0.0161 0.0119 0.0000 | 0.27 | 1.782 | 12 |
| 7 | H 25 | 0.0000 0.0000 0.0200 | 1.59 | 7.570 | 10 |
| 8 | Zn 33 | 0.0161 0.0119 0.0000 | 1.99 | 10.409 | 11 |
| 9 | Zn 33 | 0.0000 0.0000 0.0200 | 2.10 | 10.701 | 11 |
| 10 | Cs 41 | 0.0161 0.0119 0.0000 | 0.34 | 1.721 | 11 |
| 11 | Cs 41 | 0.0000 0.0000 0.0200 | 0.22 | 1.798 | 11 |
| 12 | Cs 49 | 0.0161 0.0119 0.0000 | 0.68 | 2.007 | 11 |
| 13 | Cs 49 | 0.0000 0.0000 0.0200 | −0.05 | 1.979 | 10 |
| 14 | H 1 | −0.0161 −0.0119 0.0000 | 1.30 | 5.586 | 10 |
| 15 | H 1 | 0.0161 −0.0119 0.0000 | 0.53 | 1.609 | 11 |
| 16 | H 1 | 0.0000 0.0000 −0.0200 | 0.50 | 2.664 | 12 |
| 17 | H 17 | −0.0161 −0.0119 0.0000 | 0.88 | 5.333 | 11 |
| 18 | H 17 | 0.0000 0.0000 −0.0200 | 0.00 | 1.298 | 11 |
| 19 | H 25 | −0.0161 −0.0119 0.0000 | 0.50 | 1.745 | 11 |
| 20 | H 25 | 0.0000 0.0000 −0.0200 | 1.33 | 6.997 | 11 |
| 21 | Zn 33 | −0.0161 −0.0119 0.0000 | 2.24 | 10.617 | 11 |
| 22 | Zn 33 | 0.0000 0.0000 −0.0200 | 2.11 | 10.046 | 11 |
| 23 | Cs 41 | −0.0161 −0.0119 0.0000 | 0.42 | 1.749 | 11 |
| 24 | Cs 41 | 0.0000 0.0000 −0.0200 | 0.49 | 1.797 | 10 |
| 25 | Cs 49 | −0.0161 −0.0119 0.0000 | 0.20 | 2.020 | 11 |
| 26 | Cs 49 | 0.0000 0.0000 −0.0200 | 0.85 | 2.005 | 12 |

## The run that the report quotes

```
DAV:   5    -0.617495291511E+03   -0.20600E-03   -0.60224E-03   600   0.137E+00    0.216E-01
DAV:   6    -0.617495323908E+03   -0.32397E-04   -0.10021E-03   592   0.518E-01    0.747E-02
DAV:   7    -0.617495355282E+03   -0.31374E-04   -0.39126E-04   552   0.221E-01    0.102E-02
DAV:   8    -0.617495351529E+03    0.37533E-05   -0.55688E-05   448   0.932E-02    0.805E-03
DAV:   9    -0.617495343822E+03    0.77071E-05   -0.84013E-06   384   0.542E-02    0.349E-03
DAV:  10    -0.617495337694E+03    0.61283E-05   -0.18386E-06   312   0.212E-02    0.159E-03
DAV:  11    -0.617495337822E+03   -0.12813E-06   -0.99923E-07   272   0.193E-02
   1 F= -.61749534E+03 E0= -.61749534E+03  d E =-.540388E-17
```

```
  FREE ENERGIE OF THE ION-ELECTRON SYSTEM (eV)
  ---------------------------------------------------
  free  energy   TOTEN  =      -617.49533782 eV

  energy  without entropy=     -617.49533782  energy(sigma->0) =     -617.49533782
 POSITION                                       TOTAL-FORCE (eV/Angst)
 -----------------------------------------------------------------------------------
      2.69278      2.91134      3.77566        -0.015976     -0.019701      0.029445
      2.69278      9.17946      3.77566         0.000453      0.016000     -0.004354
     -1.54549      6.49084      1.65536         0.000599     -0.015985      0.004485
      6.93105      6.49084      1.65536         0.000671     -0.016408      0.004806
      5.78377      6.04540      7.08639        -0.000571      0.016526      0.005230
     -2.69278      6.04540      7.08639        -0.001372      0.017196      0.005262
      1.54549      3.35678      9.20668        -0.000386     -0.017046     -0.005890
      1.54549      9.62490      9.20668        -0.000575     -0.016229     -0.005079
     -2.69278      9.62490      7.08639        -0.001372     -0.017196      0.005262
     -2.69278      3.35678      7.08639        -0.000571     -0.016526      0.005230
      1.54549      6.04540      9.20668        -0.000575      0.016229     -0.005079
     -6.93105      6.04540      9.20668        -0.000386      0.017046     -0.005890
     -5.78377      6.49084      3.77566        -0.015976      0.019701      0.029445
      2.69278      6.49084      3.77566         0.000453     -0.016000     -0.004354
     -1.54549      9.17946      1.65536         0.000599      0.015985      0.004485
     -1.54549      2.91134      1.65536         0.000671      0.016408      0.004806
      0.44443      1.56703      4.38408        -0.007478      0.000000      0.001494
      0.44443      7.83515      4.38408        -0.017604     -0.000000     -0.012918
     -3.79385      7.83515      1.04694        -0.016938     -0.000000      0.012194
      4.68270      7.83515      1.04694        -0.017786     -0.000000      0.013093
     -0.44443     10.96921      6.47796         0.017726      0.000073      0.013749
     -0.44443      4.70109      6.47796         0.017726     -0.000073      0.013749
      3.79385      4.70109      9.81511         0.017371     -0.000411     -0.013747
     -4.68270      4.70109      9.81511         0.017371      0.000411     -0.013747
     -1.63246      7.83515     10.21119         0.008147      0.000000     -0.008228
     -1.63246      1.56703     10.21119         0.008522     -0.000000     -0.008438
     -5.87074      7.83515      6.08188         0.039512      0.000000      0.116034
      2.60581      7.83515      6.08188         0.008520     -0.000000      0.008461
      1.63246      4.70109      0.65085        -0.008421      0.000057      0.006757
      1.63246     10.96921      0.65085        -0.008421     -0.000057      0.006757
      5.87074      4.70109      4.78017        -0.008268     -0.000029     -0.006882
     -2.60581      4.70109      4.78017        -0.008268      0.000029     -0.006882
      2.08671      1.56703      4.53365        -0.002090     -0.000000     -0.211448
      2.08671      7.83515      4.51365         0.006158     -0.000000      0.001853
     -2.15156      7.83515      0.91738         0.005851     -0.000000     -0.002150
      6.32498      7.83515      0.91738         0.006122      0.000000     -0.002058
     -2.08671     10.96921      6.34840        -0.006105      0.000555     -0.003626
     -2.08671      4.70109      6.34840        -0.006105     -0.000555     -0.003626
      2.15156      4.70109      9.94467        -0.006130      0.000618      0.003484
     -6.32498      4.70109      9.94467        -0.006130     -0.000618      0.003484
      1.35576      1.56703      1.03653         0.007172      0.000000      0.021317
      1.35576      7.83515      1.03653         0.002330      0.000000      0.006997
     -2.88252      7.83515      4.39449         0.002281      0.000000     -0.010401
      5.59403      7.83515      4.39449         0.002440      0.000000     -0.006495
     -1.35576     10.96921      9.82551        -0.002459     -0.000604     -0.006217
     -1.35576      4.70109      9.82551        -0.002459      0.000604     -0.006217
      2.88252      4.70109      6.46755        -0.001884      0.005594      0.007161
     -5.59403      4.70109      6.46755        -0.001884     -0.005594      0.007161
     -4.40105      7.83515      8.85063        -0.013725      0.000000      0.026017
      4.07550      7.83515      8.85063        -0.015380      0.000000      0.023353
     -0.16278      7.83515      7.44243        -0.014357     -0.000000     -0.023519
     -0.16278      1.56703      7.44243        -0.022234      0.000000     -0.016498
      4.40105      4.70109      2.01141         0.013870     -0.001135     -0.022531
     -4.07550      4.70109      2.01141         0.013870      0.001135     -0.022531
      0.16278      4.70109      3.41961         0.016725     -0.001669      0.023616
      0.16278     10.96921      3.41961         0.016725      0.001669      0.023616
 -----------------------------------------------------------------------------------
    total drift:                                0.000414     -0.000000     -0.002068
```

## Frequencies at the wave vectors that the supercell holds, in THz

(0.500, 0.500, 0.000): 1.19 1.19 1.19 1.19 1.42 1.42 1.42 1.42 1.54 1.54 1.54 1.54 1.60 1.60 1.60 1.60 1.88 1.88 1.88 1.88 2.16 2.16 2.16 2.16 3.11 3.11 3.11 3.11 3.19 3.19 3.19 3.19 3.36 3.36 3.36 3.36 11.06 11.06 11.06 11.06 11.56 11.56 11.56 11.56 11.73 11.73 11.73 11.73 19.14 19.14 19.14 19.14 19.52 19.52 19.52 19.52 21.14 21.14 21.14 21.14 21.29 21.29 21.29 21.29 22.22 22.22 22.22 22.22 43.36 43.36 43.36 43.36 43.62 43.62 43.62 43.62 44.71 44.71 44.71 44.71 46.19 46.19 46.19 46.19

Further known sources of error: the phonons' missing dipole–dipole term.
